# Charges and bonding: Cs6KTlZn6Au4Cl24, polymorph S15

Calculated with VASP (r²SCAN+rVV10, r²SCAN and HSE06).

The nominal charges in Cs6KTlZn6Au4Cl24 are Cs +1, K +1, Tl +1, Zn +2, Au +1 and Cl -1.

Charges and bonding of Cs6KTlZn6Au4Cl24 in polymorph S15
Structure: S15 (P1), 42 atoms
Method: Bader basins of the density in r²SCAN with rVV10, by critic2

Bader charges (e) and basin volumes (Å³), as each element's mean (± is the change with lighter settings and to HSE06, and at least 0.01)
Cs: +0.88 ± 0.01, nominal charge +1, volume 38.2
K: +0.88 ± 0.01, nominal charge +1, volume 22.9
Tl: +0.76 ± 0.02, nominal charge +1, volume 32.9
Zn: +1.14 ± 0.01, nominal charge +2, volume 12.3, sites from +1.13 to +1.15
Au: +0.36 ± 0.01, nominal charge +1, volume 28.0, sites from +0.35 to +0.37
Cl: -0.63 ± 0.01, nominal charge -1, volume 32.0, sites from -0.72 to -0.49
Nominal charges are assumed with the formula, for every polymorph alike, and need not be this structure's oxidation states

Hirshfeld charges (e), as each element's mean
Cs +0.20, K +0.20, Tl +0.32, Zn +0.33, Au +0.15, Cl -0.18

Least density on the line between neighbours (e/Å³), as a mean, with their mean distance and the ELF there
Au–Cl: 0.68 at 2.30 Å, ELF 0.31
Zn–Cl: 0.50 at 2.27 Å, ELF 0.25
Tl–Cl: 0.10 at 3.35 Å, ELF 0.07
Cs–Cl: 0.06 at 3.58 Å, ELF 0.03
K–Cl: 0.06 at 3.29 Å, ELF 0.02
Tl–Zn: 0.04 at 3.83 Å, ELF 0.03
Cs–Zn: 0.03 at 3.90 Å, ELF 0.02
Cs–Au: 0.03 at 4.22 Å, ELF 0.01

Range of the smooth density's electrostatic energy at the nuclei, among each element's sites (eV; not core levels: no exchange, correlation or one-centre terms)
Cs 0.32, K 0.00, Tl 0.00, Zn 0.75, Au 0.15, Cl 1.65

Wall time and hardware
Rough PBE steps, only to start the orbitals (for the charges), in VASP at 600 eV, 42 atoms of S15 (P1), 8 k-points, 240 bands: 338 s on 60 CPU cores (AMD EPYC)
r²SCAN+rVV10, self-consistent (for the charges), in VASP at 600 eV, 42 atoms of S15 (P1), 8 k-points, 240 bands: 477 s on 60 CPU cores (AMD EPYC)
r²SCAN+rVV10, ELF of converged orbitals (for the charges), in VASP at 600 eV, 42 atoms of S15 (P1), 8 k-points, 240 bands: 17 s on 60 CPU cores (AMD EPYC)
Rough PBE steps, only to start the orbitals (for the charges' error bars), in VASP at 500 eV, 42 atoms of S15 (P1), 1 k-point, 240 bands: 61 s on 60 CPU cores (Intel(R) Xeon(R) Processor)
r²SCAN, self-consistent (for the charges' error bars), in VASP at 500 eV, 42 atoms of S15 (P1), 1 k-point, 240 bands: 80 s on 60 CPU cores (Intel(R) Xeon(R) Processor)
HSE06, self-consistent from converged r²SCAN orbitals (for the charges' error bars), in VASP at 500 eV, 42 atoms of S15 (P1), 1 k-point, 240 bands: 314 s on 60 CPU cores (Intel(R) Xeon(R) Processor)
Bader basins in critic2, 42 atoms of S15 (P1), grid 160×216×216: 22.4 s with 16 CPU threads (AMD EPYC)
Hirshfeld charges in critic2, 42 atoms of S15 (P1), grid 160×216×216: 46.7 s with 16 CPU threads (AMD EPYC)
